# Optical properties: TiBe2Se3O10, polymorph S6

The nominal charges in TiBe2Se3O10 are Ti +4, Be +2, Se +4 and O -2.

Optical properties of TiBe2Se3O10 in polymorph S6
Structure: S6 (P1), 16 atoms
Method: independent electrons in r²SCAN+rVV10, shifted by 1.18 eV to HSE06's gap
Left out: excitons, local fields (not in the ±; a field response has them), transitions that need a phonon, spin–orbit coupling in the spectrum, bands over 29 eV up


VASP, static dielectric tensor before the shift
     E(ev)        X           Y           Z          XY          YZ          ZX
    0.000000    3.562247    3.622790    3.816510   -0.006862   -0.017489   -0.103747

VASP, HSE06's levels at the band edges (eV)
 k-point     9 :      -0.5000    0.0000    0.0000
  band No.  band energies     occupation
     46       0.3633      2.00000
     47       0.7133      2.00000
     48       6.0581      0.00000
     49       6.2581      0.00000
 k-point     3 :       0.0000    0.5000    0.0000
  band No.  band energies     occupation
     46       0.2133      2.00000
     47       0.4857      2.00000
     48       5.8497      0.00000
     49       6.3152      0.00000

Direct transitions in r²SCAN+rVV10, with oscillator strengths f along x, y, z
lowest: 4.055 eV at (0.5, 0.4, 0.4), (O p 78% and Se p 12%) → (Ti d 81% and O p 10%), f = 0.0560, 0.0662, 0.0440

First and highest prominent peaks of the mean ε₂ below 15 eV
7.96 eV: 4.36, O p → Ti d 27% and O p → O p 23%
12.40 eV: 2.48, O p → O p 22% and O p → Se p 19%

Colour of daylight after 10 µm (CIELAB)
after the shift: L* 100, a* 0, b* 0
with no shift: L* 100, a* 0, b* 0

Values (± is the change between k-meshes, and at least the last digit)
Gap in r²SCAN+rVV10 (eV): 3.95
Gap in HSE06 (eV): 5.14 ± 0.01
Least direct gap after the shift (eV): 5.24 ± 0.01
Gap in HSE06 with r²SCAN's spin–orbit change (eV): 5.13 ± 0.01
Mean electronic permittivity after the shift: 3.34 ± 0.01
Most that the missing bands could add to it, by the sum rule: 0.27
Mean permittivity with no shift: 3.67
Mean index at 589 nm: 1.864 ± 0.001
Birefringence at 589 nm without local fields: 0.081 ± 0.001
Abbe number: 32 ± 1
Energy at which absorption first reaches 1 per µm (eV): 5.24 ± 0.01
Absorption 0.5 eV above the least direct gap (1/µm): 23.0 ± 1.6
Exciton's radius in the hydrogen model (Å): 1.1 (under the model's least radius, 8; binding: no value)



Wall time and hardware
Rough PBE steps, only to start the orbitals (for the spectrum), in VASP at 600 eV, 16 atoms of S6 (P1), 42 k-points, 62 bands: 252 s on 16 CPU cores (Intel(R) Xeon(R) Processor)
r²SCAN+rVV10, self-consistent (for the spectrum), in VASP at 600 eV, 16 atoms of S6 (P1), 42 k-points, 62 bands: 803 s on 16 CPU cores (Intel(R) Xeon(R) Processor)
r²SCAN+rVV10, dielectric function at the held density (for the spectrum), in VASP at 600 eV, 16 atoms of S6 (P1), 36 k-points, 124 bands: 421 s on 16 CPU cores (Intel(R) Xeon(R) Processor)
r²SCAN+rVV10, dielectric function at the held density (for the spectrum), in VASP at 600 eV, 16 atoms of S6 (P1), 76 k-points, 128 bands: 952 s on 16 CPU cores (Intel(R) Xeon(R) Processor)
r²SCAN+rVV10, dipoles at single k-points at the held density (for the spectrum), in VASP at 600 eV, 16 atoms of S6 (P1), 4 k-points, 80 bands: 34 s on 16 CPU cores (Intel(R) Xeon(R) Processor)
Rough PBE steps, only to start the orbitals (for HSE06's gap), in VASP at 500 eV, 16 atoms of S6 (P1), 8 k-points, 64 bands: 171 s on 16 CPU cores (Intel(R) Xeon(R) Processor)
r²SCAN, self-consistent (for HSE06's gap), in VASP at 500 eV, 16 atoms of S6 (P1), 8 k-points, 64 bands: 142 s on 16 CPU cores (Intel(R) Xeon(R) Processor)
r²SCAN, continued with the band edges' points (for HSE06's gap), in VASP at 500 eV, 16 atoms of S6 (P1), 10 k-points, 62 bands: 64 s on 16 CPU cores (Intel(R) Xeon(R) Processor)
HSE06, self-consistent from converged r²SCAN orbitals (for HSE06's gap), in VASP at 500 eV, 16 atoms of S6 (P1), 10 k-points, 64 bands: 336 s on 16 CPU cores (Intel(R) Xeon(R) Processor)
Rough PBE steps, only to start the orbitals (for the error bar of HSE06's gap), in VASP at 500 eV, 16 atoms of S6 (P1), 8 k-points, 62 bands: 15 s on 16 CPU cores (Intel(R) Xeon(R) Processor)
r²SCAN, self-consistent (for the error bar of HSE06's gap), in VASP at 500 eV, 16 atoms of S6 (P1), 8 k-points, 62 bands: 55 s on 16 CPU cores (Intel(R) Xeon(R) Processor)
r²SCAN, continued with the band edges' points (for the error bar of HSE06's gap), in VASP at 500 eV, 16 atoms of S6 (P1), 9 k-points, 64 bands: 236 s on 16 CPU cores (Intel(R) Xeon(R) Processor)
HSE06, self-consistent from converged r²SCAN orbitals (for the error bar of HSE06's gap), in VASP at 500 eV, 16 atoms of S6 (P1), 9 k-points, 64 bands: 248 s on 16 CPU cores (Intel(R) Xeon(R) Processor)
Rough PBE steps, only to start the orbitals (for the spin–orbit change), in VASP at 500 eV, 16 atoms of S6 (P1), 8 k-points, 64 bands: 41 s on 16 CPU cores (AMD EPYC)
r²SCAN, self-consistent (for the spin–orbit change), in VASP at 500 eV, 16 atoms of S6 (P1), 8 k-points, 64 bands: 31 s on 16 CPU cores (AMD EPYC)
r²SCAN, continued with the band edges' points (for the spin–orbit change), in VASP at 500 eV, 16 atoms of S6 (P1), 10 k-points, 62 bands: 42 s on 16 CPU cores (AMD EPYC)
Rough PBE steps, only to start the orbitals of spinors (for the spin–orbit change), in VASP at 500 eV, 16 atoms of S6 (P1), 12 k-points, 124 bands: 81 s on 16 CPU cores (AMD EPYC)
r²SCAN with spin–orbit coupling, self-consistent (for the spin–orbit change), in VASP at 500 eV, 16 atoms of S6 (P1), 12 k-points, 124 bands: 188 s on 16 CPU cores (AMD EPYC)
r²SCAN with spin–orbit coupling, continued with the band edges' points (for the spin–orbit change), in VASP at 500 eV, 16 atoms of S6 (P1), 14 k-points, 124 bands: 185 s on 16 CPU cores (AMD EPYC)

Further known sources of error: the limited number of empty bands.
